# Thermal expansion and heat capacity: Na5SbO, polymorph S4

The nominal charges in Na5SbO are Na +1, Sb -3 and O -2.

Thermal expansion and heat capacity of polymorph S4, from harmonic phonons in the learned potential
| At 300 K | Value | Error bar | The bar covers |
| --- | --- | --- | --- |
| Volume expansion, first order (10⁻⁶/K) | 87.9 | ±17.6 | supercell, mesh and strain; the two theories; the potential against DFT |
| Volume expansion, quasi-harmonic over volume (10⁻⁶/K) | 105.4 | ±17.9 | the two theories; the fit's range; the potential against DFT |
| Grüneisen parameter, αBV/Cv | 1.26 | ±0.25 | supercell, mesh and strain; the two theories; the potential against DFT |
| Cp (J/(K mol of atoms)) | 24.04 | ±0.31 | supercell, mesh and strain; the expansion's bar |
| Vibrational entropy (J/(K mol of atoms)) | 33.91 | ±0.51 | supercell, mesh and strain; the potential against DFT |
| Static bulk modulus (GPa) | 25.7 | ±1.1 | supercell, mesh and strain; the potential against DFT |
| Bulk modulus, quasi-harmonic over volume (GPa) | 22.1 | ±1.0 | the fit's range; the potential against DFT |
| Cp (J/(g K)) | 0.666 | ±0.009 | supercell, mesh and strain; the expansion's bar |
| Debye temperature of the hot limit, from the mean square frequency (K) | 363 | not calculated | nothing |

Linear expansion of S4 at 300 K, to first order (10⁻⁶/K)
| Run | Along a | Along b | Along c | Least principal value | Middle | Greatest |
| --- | --- | --- | --- | --- | --- | --- |
| Main | 42.8 | 20.6 | 24.5 | 20.6 | 22.3 | 44.9 |
| Repeated with other settings | 44.5 | 20.4 | 24.0 | 20.4 | 23.2 | 45.2 |

Against temperature
| T (K) | Volume expansion, first order (10⁻⁶/K) | Volume expansion, quasi-harmonic over volume (10⁻⁶/K) | Cp, first order (J/(g K)) | Bulk modulus, quasi-harmonic over volume (GPa) |
| --- | --- | --- | --- | --- |
| 100 | 63.3 | 69.9 | 0.431 | 24.3 |
| 200 | 82.4 | 94.3 | 0.608 | 23.3 |
| 300 | 87.9 | 105.4 | 0.666 | 22.1 |
| 400 | 90.0 | 114.0 | 0.694 | 21.0 |
| 600 | 91.7 | 131.5 | 0.726 | 18.6 |

Sources of the error bar on the first-order volume expansion of S4, added in quadrature
| Source | Arithmetic | Change (10⁻⁶/K) |
| --- | --- | --- |
| supercell, mesh and strain | 88.90 − 87.88 | 1.02 |
| the two theories | 105.44 − 87.88 | 17.56 |
| the potential against DFT | 87.88 × (0.96²/0.93 − 1) | −0.79 |

Limits and warnings
No bar covers anharmonicity beyond the quasi-harmonic level or the functional's error. The test against DFT enters only as overall ratios of the forces in a fixed cell, and strains nothing, so the potential's error can be far over these bars, most of all in the bulk modulus.
In S4 45% of the rms force at 600 K isn't harmonic, so its values at that temperature and above are rough.
No separate long-range electric term is added to the phonons, so the splitting of longitudinal from transverse optical modes is missing at Γ and rough near it.
Values above room temperature assume that the phase survives.

Wall time and hardware
The relaxation and the phonons at rest, under strain and at each volume, with their tests, in the learned potential, for S4 (28 atoms in the cell): 14 s on one H100 and 20 CPU cores, both shared with up to five other calculations.


The route over volume fits a parabola to the phonons' free energy and entropy. On the same volumes, other polynomials give:
| T (K) | Fit | Volume expansion (10⁻⁶/K) | Bulk modulus (GPa) |
| --- | --- | --- | --- |
| 600 | Parabola, as above | 131.5 | 18.6 |
| 600 | Cubic | 111.6 | 21.6 |
| 600 | Quartic | 109.9 | 21.9 |
So these quasi-harmonic values hang on the fit's order, which no bar covers. The higher orders also follow the noise more, so they
  don't replace the parabola's.